# Phonons of SrSnB8O14 in DFT: Sr2SnB12O21

Calculated with VASP (r²SCAN+rVV10) and phonopy.

## The displacements

| Run | Atom | Displacement (Å) | Energy above the undisplaced cell (meV) | Restoring force over displacement (eV/Å²) | Electronic steps |
| --- | --- | --- | --- | --- | --- |
| 1 | B 1 | 0.0000 0.0000 −0.0200 | 6.72 | 33.852 | 14 |
| 2 | B 1 | 0.0000 −0.0200 0.0000 | 6.44 | 33.075 | 14 |
| 3 | B 1 | −0.0200 0.0000 0.0000 | 5.56 | 27.684 | 13 |
| 4 | B 3 | 0.0000 0.0000 −0.0200 | 6.76 | 34.285 | 12 |
| 5 | B 3 | 0.0000 −0.0200 0.0000 | 5.60 | 27.857 | 14 |
| 6 | B 3 | −0.0200 0.0000 0.0000 | 6.08 | 30.794 | 22 |
| 7 | B 9 | 0.0000 0.0000 −0.0200 | 5.42 | 27.591 | 13 |
| 8 | B 9 | 0.0000 −0.0200 0.0000 | 5.54 | 27.512 | 13 |
| 9 | B 9 | −0.0200 0.0000 0.0000 | 7.63 | 38.626 | 13 |
| 10 | B 11 | 0.0000 0.0000 −0.0200 | 5.05 | 25.276 | 13 |
| 11 | B 11 | 0.0000 −0.0200 0.0000 | 5.55 | 27.724 | 13 |
| 12 | B 11 | −0.0200 0.0000 0.0000 | 7.72 | 38.643 | 13 |
| 13 | O 33 | 0.0000 0.0000 −0.0200 | 5.75 | 28.166 | 15 |
| 14 | O 33 | 0.0000 −0.0200 0.0000 | 5.59 | 28.234 | 11 |
| 15 | O 33 | −0.0200 0.0000 0.0000 | 4.00 | 19.687 | 13 |
| 16 | O 35 | 0.0000 0.0000 −0.0200 | 5.33 | 26.830 | 13 |
| 17 | O 35 | 0.0000 −0.0200 0.0000 | 5.53 | 27.174 | 13 |
| 18 | O 35 | −0.0200 0.0000 0.0000 | 4.06 | 20.130 | 11 |
| 19 | O 41 | 0.0000 0.0000 −0.0200 | 7.02 | 34.997 | 11 |
| 20 | O 41 | 0.0000 −0.0200 0.0000 | 3.06 | 14.831 | 13 |
| 21 | O 41 | −0.0200 0.0000 0.0000 | 6.05 | 30.427 | 11 |
| 22 | O 43 | 0.0000 0.0000 −0.0200 | 7.30 | 35.969 | 14 |
| 23 | O 43 | 0.0000 −0.0200 0.0000 | 2.88 | 14.646 | 12 |
| 24 | O 43 | −0.0200 0.0000 0.0000 | 6.06 | 29.850 | 14 |
| 25 | O 49 | 0.0000 0.0000 −0.0200 | 2.78 | 13.038 | 15 |
| 26 | O 49 | 0.0000 −0.0200 0.0000 | 6.91 | 34.170 | 21 |
| 27 | O 49 | −0.0200 0.0000 0.0000 | 5.28 | 26.435 | 13 |
| 28 | O 51 | 0.0000 0.0000 −0.0200 | 2.78 | 13.974 | 13 |
| 29 | O 51 | 0.0000 −0.0200 0.0000 | 7.46 | 37.813 | 14 |
| 30 | O 51 | −0.0200 0.0000 0.0000 | 5.19 | 25.675 | 13 |
| 31 | O 53 | −0.0157 0.0000 −0.0124 | 6.02 | 31.208 | 13 |
| 32 | O 53 | 0.0000 −0.0200 0.0000 | 3.18 | 15.494 | 13 |
| 33 | O 55 | −0.0157 0.0000 −0.0124 | 6.86 | 34.644 | 10 |
| 34 | O 55 | 0.0000 −0.0200 0.0000 | 3.00 | 14.648 | 14 |
| 35 | Sr 89 | −0.0157 0.0000 −0.0124 | 1.45 | 7.054 | 13 |
| 36 | Sr 89 | 0.0000 −0.0200 0.0000 | 1.32 | 6.288 | 13 |
| 37 | Sn 93 | −0.0157 0.0000 −0.0124 | 1.55 | 8.343 | 15 |
| 38 | Sn 93 | 0.0000 −0.0200 0.0000 | 0.74 | 5.246 | 13 |
| 39 | B 1 | 0.0000 0.0000 0.0200 | 6.29 | 31.225 | 13 |
| 40 | B 1 | 0.0000 0.0200 0.0000 | 6.32 | 30.752 | 13 |
| 41 | B 1 | 0.0200 0.0000 0.0000 | 5.79 | 29.076 | 12 |
| 42 | B 3 | 0.0000 0.0000 0.0200 | 6.41 | 31.657 | 13 |
| 43 | B 3 | 0.0000 0.0200 0.0000 | 5.94 | 29.983 | 14 |
| 44 | B 3 | 0.0200 0.0000 0.0000 | 5.92 | 29.103 | 11 |
| 45 | B 9 | 0.0000 0.0000 0.0200 | 5.29 | 26.077 | 14 |
| 46 | B 9 | 0.0000 0.0200 0.0000 | 5.25 | 26.514 | 14 |
| 47 | B 9 | 0.0200 0.0000 0.0000 | 7.68 | 38.042 | 14 |
| 48 | B 11 | 0.0000 0.0000 0.0200 | 4.78 | 23.936 | 14 |
| 49 | B 11 | 0.0000 0.0200 0.0000 | 5.75 | 28.814 | 15 |
| 50 | B 11 | 0.0200 0.0000 0.0000 | 7.79 | 39.020 | 11 |
| 51 | O 33 | 0.0000 0.0000 0.0200 | 5.78 | 29.541 | 12 |
| 52 | O 33 | 0.0000 0.0200 0.0000 | 5.43 | 27.041 | 15 |
| 53 | O 33 | 0.0200 0.0000 0.0000 | 3.74 | 19.137 | 13 |
| 54 | O 35 | 0.0000 0.0000 0.0200 | 5.46 | 27.881 | 16 |
| 55 | O 35 | 0.0000 0.0200 0.0000 | 5.58 | 28.397 | 13 |
| 56 | O 35 | 0.0200 0.0000 0.0000 | 4.07 | 20.717 | 14 |
| 57 | O 41 | 0.0000 0.0000 0.0200 | 7.49 | 37.757 | 15 |
| 58 | O 41 | 0.0000 0.0200 0.0000 | 2.85 | 14.753 | 13 |
| 59 | O 41 | 0.0200 0.0000 0.0000 | 5.74 | 28.434 | 12 |
| 60 | O 43 | 0.0000 0.0000 0.0200 | 7.61 | 38.736 | 14 |
| 61 | O 43 | 0.0000 0.0200 0.0000 | 2.97 | 14.574 | 12 |
| 62 | O 43 | 0.0200 0.0000 0.0000 | 6.28 | 31.951 | 14 |
| 63 | O 49 | 0.0000 0.0000 0.0200 | 2.49 | 13.325 | 13 |
| 64 | O 49 | 0.0000 0.0200 0.0000 | 7.14 | 36.154 | 14 |
| 65 | O 49 | 0.0200 0.0000 0.0000 | 4.98 | 25.021 | 29 |
| 66 | O 51 | 0.0000 0.0000 0.0200 | 2.81 | 14.052 | 13 |
| 67 | O 51 | 0.0000 0.0200 0.0000 | 7.20 | 35.598 | 13 |
| 68 | O 51 | 0.0200 0.0000 0.0000 | 5.39 | 27.230 | 12 |
| 69 | O 53 | 0.0157 0.0000 0.0124 | 6.13 | 29.632 | 15 |
| 70 | O 53 | 0.0000 0.0200 0.0000 | 3.03 | 15.658 | 15 |
| 71 | O 55 | 0.0157 0.0000 0.0124 | 6.63 | 32.745 | 14 |
| 72 | O 55 | 0.0000 0.0200 0.0000 | 2.77 | 14.407 | 14 |
| 73 | Sr 89 | 0.0157 0.0000 0.0124 | 1.34 | 6.958 | 13 |
| 74 | Sr 89 | 0.0000 0.0200 0.0000 | 1.18 | 6.397 | 15 |
| 75 | Sn 93 | 0.0157 0.0000 0.0124 | 1.68 | 7.793 | 13 |
| 76 | Sn 93 | 0.0000 0.0200 0.0000 | 1.26 | 4.948 | 13 |

## The run that the report quotes

```
DAV:   5    -0.985666673262E+03    0.18110E-01   -0.46597E-02 11176   0.220E+00    0.738E-01
DAV:   6    -0.985667195030E+03   -0.52177E-03   -0.14384E-02 11032   0.411E-01    0.286E-01
DAV:   7    -0.985667047768E+03    0.14726E-03   -0.73194E-04 11048   0.197E-01    0.130E-01
DAV:   8    -0.985666958811E+03    0.88957E-04   -0.10239E-04  9896   0.729E-02    0.105E-01
DAV:   9    -0.985666890740E+03    0.68071E-04   -0.62126E-05 10088   0.408E-02    0.350E-02
DAV:  10    -0.985666846471E+03    0.44268E-04   -0.16970E-05  5752   0.286E-02    0.329E-03
DAV:  11    -0.985666844026E+03    0.24459E-05   -0.38732E-06  4936   0.236E-02
   1 F= -.98566684E+03 E0= -.98566684E+03  d E =-.161170E-37
```

```
  FREE ENERGIE OF THE ION-ELECTRON SYSTEM (eV)
  ---------------------------------------------------
  free  energy   TOTEN  =      -985.66684403 eV

  energy  without entropy=     -985.66684403  energy(sigma->0) =     -985.66684403
 POSITION                                       TOTAL-FORCE (eV/Angst)
 -----------------------------------------------------------------------------------
     -6.69557     -8.09644     -2.80036         0.004139     -0.007605     -0.028727
     -6.69557     -8.09644     -7.02862         0.008796     -0.018965      0.101026
     -9.45026     -5.20432     -0.69017         0.007295     -0.035593      0.000406
     -9.45026     -5.20432     -4.91844        -0.007729      0.001482     -0.004504
     -1.30084     -5.20432     -0.69017         0.014140     -0.002121      0.002512
     -1.30084     -5.20432     -4.91844         0.004892     -0.000461     -0.001640
     -4.05553     -8.09644     -2.80036         0.011588     -0.007898     -0.000168
     -4.05553     -8.09644     -7.02862         0.015718     -0.008425      0.003118
     -8.08441     -5.86616     -2.69273        -0.026014      0.027798      0.001476
     -8.08441     -5.86616     -6.92100        -0.025248      0.016124     -0.032050
     -8.03786     -7.43852     -0.56315        -0.781594      0.024476     -0.111404
     -8.05786     -7.43852     -4.79142        -0.010437     -0.005353      0.004744
     -2.69325     -7.43852     -0.56315         0.018288     -0.003497      0.001660
     -2.69325     -7.43852     -4.79142         0.009932     -0.001941      0.002800
     -2.66669     -5.86616     -2.69273         0.014412      0.001771     -0.002315
     -2.66669     -5.86616     -6.92100         0.012206      0.004573     -0.002335
     -6.67639     -3.65217     -2.80430        -0.005227      0.006848      0.000045
     -6.67639     -3.65217     -7.03257        -0.003632      0.000944     -0.000809
     -9.43108     -0.76006     -0.68623         0.007195      0.102718      0.023937
     -9.43108     -0.76006     -4.91449        -0.003627      0.003176     -0.001237
     -1.32002     -0.76006     -0.68623         0.017540      0.006104      0.005624
     -1.32002     -0.76006     -4.91449         0.004245      0.006345      0.000866
     -4.07471     -3.65217     -2.80430         0.002619      0.006433     -0.001358
     -4.07471     -3.65217     -7.03257         0.001878      0.003420      0.002869
     -8.06880     -1.41797     -2.67729        -0.025710     -0.000523      0.007593
     -8.06880     -1.41797     -6.90555        -0.025873     -0.006659     -0.008970
     -8.04225     -2.99033     -0.57860        -0.007273      0.000649      0.002452
     -8.04225     -2.99033     -4.80687        -0.002792     -0.003277     -0.001853
     -2.70886     -2.99033     -0.57860         0.006641     -0.002848     -0.002008
     -2.70886     -2.99033     -4.80687         0.002912     -0.004177     -0.002151
     -2.68230     -1.41797     -2.67729         0.008417      0.000992      0.002515
     -2.68230     -1.41797     -6.90555         0.008409     -0.000374      0.000607
     -8.36548     -6.07026     -4.18865         0.012476     -0.007454      0.010287
     -8.36548     -6.07026     -8.41691         0.091203     -0.009757      0.032089
     -7.75507     -7.23569     -2.08410         0.089642     -0.023539      0.003660
     -7.75507     -7.23569     -6.31237         0.021681     -0.008383     -0.019991
     -2.99603     -7.23569     -2.08410        -0.008189      0.002171     -0.004223
     -2.99603     -7.23569     -6.31237        -0.008488      0.000658     -0.004669
     -2.38563     -6.07026     -4.18865        -0.008543      0.000020      0.005146
     -2.38563     -6.07026     -8.41691        -0.011977     -0.000648      0.004652
     -6.85246     -7.90209     -4.22024         0.004221      0.002917     -0.000139
     -6.85246     -7.90209     -8.44850         0.312590     -0.099016      0.095715
     -9.29266     -5.45978     -2.09287         0.011163     -0.000098     -0.011522
     -9.29266     -5.45978     -6.32113         0.004071     -0.003095      0.007338
     -1.45844     -5.45978     -2.09287        -0.007231     -0.002503     -0.002196
     -1.45844     -5.45978     -6.32113        -0.005597     -0.002232      0.001086
     -3.89864     -7.90209     -4.22024        -0.007859      0.003826     -0.000531
     -3.89864     -7.90209     -8.44850        -0.014293      0.003745     -0.000428
     -6.91578     -5.05187     -2.46332         0.007372     -0.003500      0.008324
     -6.91578     -5.05187     -6.69158         0.013285      0.001433      0.014679
     -9.24914     -8.21523     -0.37035         0.222408      0.068773     -0.024188
     -9.24914     -8.21523     -4.59861         0.006909      0.003889     -0.000790
     -5.37555     -7.64293     -2.34362        -0.008243      0.002823     -0.005849
     -5.37555     -7.64293     -6.57188        -0.020381     -0.000833     -0.031425
      0.00000     -5.61944     -0.22240        -0.008155      0.012800     -0.002067
      0.00000     -5.61944     -4.45066         0.000096      0.004926     -0.001933
     -3.83533     -5.05187     -2.46332        -0.012740     -0.000891      0.014522
     -3.83533     -5.05187     -6.69158        -0.006482      0.000883      0.005565
     -1.50196     -8.21523     -0.37035        -0.013428      0.002720     -0.001045
     -1.50196     -8.21523     -4.59861        -0.005390      0.000179     -0.000693
     -8.37158     -1.62080     -4.19824         0.005217     -0.003506     -0.004388
     -8.37158     -1.62080     -8.42650         0.018734     -0.024921      0.003227
     -7.76118     -2.78623     -2.07451         0.003386     -0.003925      0.000989
     -7.76118     -2.78623     -6.30278         0.000971      0.000982      0.004448
     -2.98993     -2.78623     -2.07451        -0.000023     -0.002313      0.002961
     -2.98993     -2.78623     -6.30278         0.000690     -0.001346      0.002833
     -2.37952     -1.62080     -4.19824        -0.002517     -0.003714     -0.002451
     -2.37952     -1.62080     -8.42650        -0.006837     -0.005076     -0.001174
     -6.83399     -3.39671     -4.20700         0.004097      0.000778      0.002656
     -6.83399     -3.39671     -8.43527         0.009437     -0.000418      0.002227
     -9.27419     -0.95440     -2.10610         0.010486     -0.028000     -0.030445
     -9.27419     -0.95440     -6.33437         0.005109     -0.008302      0.004062
     -1.47691     -0.95440     -2.10610        -0.005480     -0.006512     -0.007483
     -1.47691     -0.95440     -6.33437        -0.003673     -0.005962     -0.002634
     -3.91711     -3.39671     -4.20700        -0.003586      0.000830      0.002919
     -3.91711     -3.39671     -8.43527        -0.007030     -0.000278      0.000269
     -6.87751     -0.64126     -2.48448         0.010612      0.010992      0.006475
     -6.87751     -0.64126     -6.71275         0.013701      0.029200     -0.023621
     -9.21088     -3.80463     -0.34919        -0.000295      0.001962      0.006346
     -9.21088     -3.80463     -4.57745         0.002207     -0.001156      0.006345
     -5.37555     -3.23706     -2.33653         0.000860     -0.004859      0.001592
     -5.37555     -3.23706     -6.56480         0.000926     -0.002494     -0.000826
      0.00000     -1.21356     -0.22948        -0.022581     -0.023448     -0.011387
      0.00000     -1.21356     -4.45775        -0.000940     -0.002368     -0.014959
     -3.87359     -0.64126     -2.48448        -0.007524      0.003184      0.001031
     -3.87359     -0.64126     -6.71275        -0.008129      0.004742     -0.000541
     -1.54022     -3.80463     -0.34919        -0.005249      0.000673      0.005602
     -1.54022     -3.80463     -4.57745        -0.002975     -0.001212      0.005368
      0.00000     -7.56156     -2.65961         0.014807      0.000577      0.027723
      0.00000     -7.56156     -6.88787         0.019760     -0.001211     -0.021985
     -5.37555     -1.29493     -0.54548         0.010493     -0.023520      0.000382
     -5.37555     -1.29493     -4.77374         0.002023     -0.008014      0.005705
     -5.37555     -5.77208     -0.92511         0.031110      0.024852     -0.019338
     -5.37555     -5.77208     -5.15337         0.000087     -0.004925      0.000059
      0.00000     -3.08442     -3.03924         0.003330      0.016716      0.002651
      0.00000     -3.08442     -7.26750         0.002570      0.018041     -0.008736
 -----------------------------------------------------------------------------------
    total drift:                                0.000593      0.000073      0.003806
```

## Frequencies at the wave vectors that the supercell holds, in THz

(0.500, 0.000, 0.000): 2.10 2.10 3.14 3.14 3.29 3.29 3.58 3.58 3.74 3.74 4.32 4.32 5.98 5.98 6.10 6.10 6.68 6.68 7.03 7.03 7.13 7.13 8.42 8.42 8.63 8.63 9.13 9.13 9.24 9.24 9.79 9.79 9.80 9.80 11.25 11.25 11.46 11.46 11.82 11.82 12.59 12.59 12.96 12.96 13.33 13.33 13.50 13.50 14.21 14.21 14.55 14.55 14.92 14.92 15.08 15.08 15.95 15.95 16.03 16.03 16.16 16.16 16.95 16.95 17.35 17.35 17.43 17.43 18.01 18.01 18.61 18.61 18.76 18.76 18.96 18.96 19.75 19.75 19.95 19.95 20.58 20.58 20.78 20.78 21.13 21.13 21.22 21.22 22.31 22.31 22.39 22.39 22.83 22.83 23.38 23.38 24.22 24.22 24.52 24.52 24.92 24.92 25.68 25.68 26.16 26.16 26.98 26.98 27.79 27.79 28.44 28.44 28.80 28.80 29.81 29.81 30.44 30.44 30.64 30.64 31.06 31.06 31.75 31.75 32.52 32.52 32.79 32.79 33.81 33.81 34.00 34.00 34.31 34.31 35.47 35.47 35.58 35.58 36.15 36.15 36.16 36.16 36.42 36.42

Further known sources of error: the phonons' missing dipole–dipole term; the form of the fit or interpolation.
